# Powder patterns and thermal motion: ZnCr2CuI2Br8, polymorph F3

DFT here is VASP in r²SCAN+rVV10.

The nominal charges in ZnCr2CuI2Br8 are Zn +2, Cr +3, Cu +2, I -1 and Br -1.

Conventional cell of ordering F3-15 at 300 K, from DFT's static cell and the learned potential's expansion by zero-point and thermal motion together
Polymorph F3 is an ensemble of orderings. Patterns were simulated for ordering F3-15 (P1, 42 atoms), ordering F3-262 (P1, 42 atoms), ordering F3-566 (P1, 42 atoms) and ordering F3-1 (P1, 42 atoms), which stand for 46%, 31%, 15% and 8% of its weight at 300 K, each for itself and for any uncalculated orderings that are assigned to it. The drawn pattern is their sum with those weights. Each is a periodic ordering, so disorder within a crystal isn't included. The tables here are for ordering F3-15 alone.
| Space group | a (Å) | b | c | α (°) | β | γ |
| --- | --- | --- | --- | --- | --- | --- |
| P1 | 9.871 | 11.913 | 11.891 | 107.0 | 112.3 | 98.7 |

Its highest X-ray peaks from 2θ = 3.1° to 70°, simulated for a wavelength of 1.5406 Å and lines 0.12° wide, each given by the reflection that adds the most at its top, and how far the learned potential's own cell would shift that
| h k l | d (Å) | 2θ (°) | Peak's height (highest = 100) | Shift in 2θ (°) |
| --- | --- | --- | --- | --- |
| 0 1 1 | 6.317 | 14.01 | 73 | 0.20 |
| 0 2 2 | 3.158 | 28.23 | 48 | 0.42 |
| 1 −2 3 | 3.009 | 29.66 | 97 | 0.31 |
| −3 2 2 | 2.884 | 30.99 | 100 | 0.25 |
| 2 3 −2 | 2.852 | 31.34 | 81 | 0.19 |
| 3 2 2 | 1.776 | 51.41 | 41 | 0.64 |

Mean square displacements in ordering F3-15 at 300 K, in the learned potential (Å²)
| Cr | Cu | Zn | Br | I |
| --- | --- | --- | --- | --- |
| 0.0131 | 0.0229 | 0.0282 | 0.0179 | 0.0169 |

Limits and warnings
Texture, absorption, anomalous scattering and diffuse scattering are left out.
Each ordering is periodic, so lines that come only from its order would be weaker, broader or absent in a disordered sample.
The neutron pattern is the nuclei's alone, with no magnetic lines.
In ordering F3-15 58% of the rms force at 600 K isn't harmonic, so its values at that temperature and above are rough.
For Zn in ordering F3-15 46% of the rms force isn't harmonic at 300 K, so that element's motion is rough from there.
In ordering F3-262 48% of the rms force at 600 K isn't harmonic, so its values at that temperature and above are rough.
For Zn in ordering F3-262 58% of the rms force isn't harmonic at 300 K, so that element's motion is rough from there.
In ordering F3-566 55% of the rms force at 600 K isn't harmonic, so its values at that temperature and above are rough.
For Zn in ordering F3-566 59% of the rms force isn't harmonic at 300 K, so that element's motion is rough from there.
In ordering F3-1 50% of the rms force at 600 K isn't harmonic, so its values at that temperature and above are rough.
For Zn in ordering F3-1 61% of the rms force isn't harmonic at 300 K, so that element's motion is rough from there.
No separate long-range electric term is added to the phonons, so the splitting of longitudinal from transverse optical modes is missing at Γ and rough near it.
